# The insertion of one atom for F3-1: Lu6GeAu

Its self-consistent runs, the preliminary ones and those for corrections included. Energies and band edges depend on the cutoff and k-points, and different programs and functionals share no zero
| Program | Functional | Cutoff (eV) | Cell | Å³/atom | k-points | Energy (eV) | Pressure (GPa) | Largest force (eV/Å) |
| --- | --- | --- | --- | --- | --- | --- | --- | --- |
| VASP | r2scan+rvv10 | 600 | Lu12Au3Ge2 | 24.808 | 16 | −631.91443 | −0.290 | 0.2658 |
| VASP | r2scan+rvv10 (spin) | 600 | Lu12Au3Ge2 | 24.808 | 16 | −631.93765 | −0.227 | 0.2626 |
| VASP | r2scan+rvv10 (spin) | 600 | Lu12Au3Ge2 | 24.808 | 16 | −631.93767 | −0.231 | 0.2624 |
| VASP | r2scan+rvv10 (spin) | 600 | Lu12Au3Ge2 | 24.789 | 16 | −632.00750 | −0.080 | 0.0372 |
| VASP | r2scan+rvv10 | 600 | Lu12Au3Ge2 | 24.697 | 16 | −631.85345 | −0.124 | 0.4250 |
| VASP | r2scan+rvv10 (spin) | 600 | Lu12Au3Ge2 | 24.697 | 16 | −631.89920 | −0.195 | 0.3914 |
| VASP | r2scan+rvv10 (spin) | 600 | Lu12Au3Ge2 | 24.697 | 16 | −631.89919 | −0.204 | 0.3910 |
| VASP | r2scan+rvv10 (spin) | 600 | Lu12Au3Ge2 | 24.629 | 16 | −631.99058 | −0.067 | 0.0238 |
| VASP | r2scan+rvv10 (spin) | 600 | Lu12Au3Ge2 | 24.777 | 16 | −632.00826 | −0.036 | 0.0111 |
| VASP | r2scan+rvv10 (spin) | 600 | Lu12Au3Ge2 | 24.777 | 37 | −632.01059 | 0.109 | 0.0524 |
| VASP | r2scan+rvv10 | 600 | Lu12Au2Ge2 | 25.243 | 12 | −581.18766 | −0.054 | 0.0079 |
| VASP | r2scan+rvv10 | 600 | Lu12Au2Ge2 | 25.243 | 23 | −581.18677 | −0.117 | 0.0604 |
| VASP | r2scan+rvv10 | 600 | Lu12Au2Ge2 | 25.258 | 16 | −581.18769 | 0.009 | 0.0187 |
| VASP | r2scan+rvv10 | 600 | Lu12Au2Ge2 | 25.258 | 37 | −581.18631 | −0.104 | 0.0632 |
